# Inelastic neutron scattering: SrCoCu3O4, polymorph S134

The nominal charges in SrCoCu3O4 are Sr +2, Co +3, Cu +1 and O -2.

Inelastic neutron scattering of polymorph S134: peaks of a powder's coherent one-phonon spectrum at 20 K, from the learned potential's phonons, averaged over Q from 2 to 10 1/Å
A peak is a bin, 1.14 meV wide, that stands over three combined standard errors above the dip between it and any higher one. The search starts after the first bin that lies wholly above 0.1 THz, and at most the ten highest are listed.
| Energy (meV) | THz | S (fm² per meV and atom) | Standard error of S over ten batches of directions |
| --- | --- | --- | --- |
| 4.0 | 0.96 | 0.2285 | ±0.0064 |
| 11.9 | 2.89 | 0.2133 | ±0.0024 |
| 19.9 | 4.81 | 0.0847 | ±0.0010 |
| 27.8 | 6.73 | 0.0547 | ±0.0007 |
| 30.1 | 7.28 | 0.0466 | ±0.0008 |
| 34.7 | 8.38 | 0.0571 | ±0.0008 |
| 36.9 | 8.93 | 0.0406 | ±0.0007 |
| 50.6 | 12.23 | 0.0426 | ±0.0008 |
| 57.4 | 13.88 | 0.0380 | ±0.0004 |
| 83.5 | 20.20 | 0.0334 | ±0.0007 |

Limits and warnings
The bars cover the sampling alone. Incoherent scattering, absorption, scattering by several phonons and the modes' widths are left out, as is which Q and E an instrument can reach.
In S134 43% of the rms force at 600 K isn't harmonic, so its values at that temperature and above are rough.
For Sr in S134 43% of the rms force isn't harmonic at 300 K, so that element's motion is rough from there.
No separate long-range electric term is added to the phonons, so the splitting of longitudinal from transverse optical modes is missing at Γ and rough near it.
The potential has no spins, and magnetic scattering is left out.

Wall time and hardware
The phonons, the pair distributions and the neutron spectra together, in the learned potential, for S134 (36 atoms in the cell): 59 s on one H100 and 20 CPU cores, both shared with up to five other calculations.
